# Local structure and the atoms' vibrations: Al3Co2Cu9B2P2Cl36, polymorph S2779

The nominal charges in Al3Co2Cu9B2P2Cl36 are Al +3, Co +3, Cu +1, B +3, P +3 and Cl -1.

Local structure and the atoms' vibrations of polymorph S2779: near contacts, from the learned potential's harmonic phonons
| Pair | Contacts in the primitive cell | Mean length (Å) | Static variance (Å²) | Thermal σ² at 20 K (Å²) | At 300 K | Range of lengths (Å) | Range of σ² at 300 K |
| --- | --- | --- | --- | --- | --- | --- | --- |
| B–Cl | 6 | 1.734 | 0.0000 | 0.0023 | 0.0024 | 1.727 to 1.742 | 0.0024 to 0.0025 |
| Al–Cl | 12 | 2.147 | 0.0011 | 0.0024 | 0.0031 | 2.088 to 2.205 | 0.0025 to 0.0037 |
| P–Cl | 6 | 2.029 | 0.0011 | 0.0020 | 0.0025 | 1.999 to 2.096 | 0.0022 to 0.0031 |
| Cu–P | 1 | 2.165 | 0.0000 | 0.0022 | 0.0039 | 2.165 to 2.165 | 0.0039 to 0.0039 |
| Co–Cl from 2.22 Å | 8 | 2.331 | 0.0039 | 0.0029 | 0.0060 | 2.217 to 2.393 | 0.0033 to 0.0087 |
| Co–Cl from 2.65 Å | 2 | 2.679 | 0.0009 | 0.0063 | 0.0336 | 2.649 to 2.710 | 0.0258 to 0.0413 |
| Cu–Cl | 35 | 2.363 | 0.0084 | 0.0043 | 0.0164 | 2.217 to 2.664 | 0.0043 to 0.0565 |

The atoms' vibrations in S2779, where β is the reduced partition function ratio for a nominal isotope one unit heavier than the element's mean mass
| Element | Kinetic energy at 300 K (meV) | Mean force constant (N/m) | 1000 ln β per mass unit at 300 K | At 600 K |
| --- | --- | --- | --- | --- |
| B | 72.99 | 376 | 112.05 | 33.33 |
| Al | 50.20 | 266 | 15.79 | 4.20 |
| P | 50.68 | 321 | 14.40 | 3.86 |
| Cl | 42.33 | 107 | 3.76 | 0.99 |
| Co | 41.41 | 127 | 1.70 | 0.43 |
| Cu | 40.05 | 66 | 0.76 | 0.19 |

Limits and warnings
The motion is harmonic, so the peaks are symmetric. These values have no error bar of their own.
With the force constants interpolated between the supercell's own wave vectors, S2779 has imaginary modes down to 0.29i THz, which are left out of any sum that meets them. At q = (1/8, 1/8, 3/8) in the conventional cell's reciprocal axes, interpolation gives 0.29i THz, and a supercell that holds that wave vector gives 0.22 THz. So that mode is an artefact of the interpolation.
The potential has no spins, so magnetic order, its heat capacity and its coupling to the lattice are left out.
In S2779 59% of the rms force at 300 K isn't harmonic, so its values at that temperature and above are rough.
For Cl in S2779 42% of the rms force isn't harmonic at 100 K, so that element's motion is rough from there.
No separate long-range electric term is added to the phonons, so the splitting of longitudinal from transverse optical modes is missing at Γ and rough near it.
Neutrons are strongly absorbed by natural B, and that absorption is left out.

Wall time and hardware
The phonons, the pair distributions and the neutron spectra together, in the learned potential, for S2779 (54 atoms in the cell): 35 s on one H100 and 20 CPU cores, both shared with up to five other calculations.
